# A search under pressure: Tb2H5Cl

DFT here is VASP in r²SCAN+rVV10.

S690 at 18 GPa, as DFT relaxed it:
Pmmn (origin choice 1); a 3.533, b 4.791, c 8.983, α 90.0, β 90.0, γ 90.0
Tb 2a 0.500 0.500 0.684
Tb 2a 0.500 0.500 0.089
H 4e 0.500 0.757 0.277
H 4e 0.000 0.261 0.126
H 2b 0.500 0.000 0.067
Cl 2b 0.500 0.000 0.547
Tb has 10 or 12 H/Cl at 2.09–2.72 Å.

VASP's OSZICAR for S690 at 18 GPa, and the stress from its OUTCAR, to which the script adds a correction for the finite basis (the Pulay stress):
       N       E                     dE             d eps       ncg     rms          rms(c)
DAV:   1    -0.184696610784E+03   -0.18470E+03   -0.22755E+00  2984   0.775E+00    0.258E+00
DAV:   2    -0.184700757648E+03   -0.41469E-02   -0.68743E-02  3552   0.120E+00    0.174E+00
DAV:   3    -0.184697766078E+03    0.29916E-02   -0.20578E-02  3176   0.708E-01    0.269E-01
DAV:   4    -0.184698204508E+03   -0.43843E-03   -0.47533E-03  2984   0.287E-01    0.166E-01
DAV:   5    -0.184698152028E+03    0.52481E-04   -0.27472E-04  3296   0.856E-02    0.630E-02
DAV:   6    -0.184698191475E+03   -0.39447E-04   -0.14030E-04  3112   0.445E-02    0.177E-02
DAV:   7    -0.184698199397E+03   -0.79219E-05   -0.33846E-06  1712   0.993E-03    0.538E-03
DAV:   8    -0.184698198561E+03    0.83601E-06   -0.89774E-07  1600   0.476E-03
   1 F= -.18469820E+03 E0= -.18469820E+03  d E =-.372017E-18
  in kB     178.02603   177.00838   176.90473     0.00000     0.00000     0.00000
  external pressure =      177.31 kB  Pullay stress =        0.00 kB

S1 at 18 GPa, as DFT relaxed it:
Cm; a 6.063, b 10.500, c 15.056, α 90.0, β 97.7, γ 90.0
Tb 4b 0.366 0.835 0.603
Tb 4b 0.229 0.834 0.190
Tb 2a 0.603 0.000 0.809
Tb 2a 0.463 0.000 0.395
Tb 4b 0.603 0.333 0.809
Tb 4b 0.465 0.334 0.395
Tb 2a 0.870 0.000 0.603
Tb 2a 0.731 0.000 0.190
H 4b 0.707 0.833 0.621
H 2a 0.532 0.000 0.538
H 2a 0.401 0.000 0.252
H 2a 0.120 0.000 0.362
H 4b 0.285 0.824 0.330
H 4b 0.306 0.847 0.459
H 4b 0.420 0.828 0.746
H 2a 0.064 0.000 0.193
H 2a 0.537 0.000 0.668
H 4b 0.764 0.833 0.792
H 4b 0.503 0.324 0.538
H 4b 0.425 0.341 0.252
H 4b 0.643 0.833 0.429
H 4b 0.575 0.833 0.226
H 4b 0.566 0.343 0.668
H 2a 0.189 0.000 0.567
H 2a 0.758 0.000 0.330
H 2a 0.847 0.000 0.459
H 2a 0.905 0.000 0.746
H 2a 0.258 0.000 0.775
Cl 2a 0.365 0.000 0.075
Cl 4b 0.473 0.835 0.924
Cl 4b 0.354 0.330 0.074
Cl 2a 0.978 0.000 0.925
Tb has 10 or 11 H/Cl at 2.01–2.68 Å.

VASP's OSZICAR for S1 at 18 GPa, and the stress from its OUTCAR, to which the script adds a correction for the finite basis (the Pulay stress):
       N       E                     dE             d eps       ncg     rms          rms(c)
DAV:   1    -0.556501853212E+03   -0.55650E+03   -0.63327E+00  5632   0.821E+00    0.448E+00
DAV:   2    -0.556510405084E+03   -0.85519E-02   -0.18336E-01  6696   0.120E+00    0.275E+00
DAV:   3    -0.556505565915E+03    0.48392E-02   -0.54511E-02  6552   0.716E-01    0.547E-01
DAV:   4    -0.556506510808E+03   -0.94489E-03   -0.15382E-02  5944   0.344E-01    0.390E-01
DAV:   5    -0.556506309265E+03    0.20154E-03   -0.16912E-03  6440   0.986E-02    0.152E-01
DAV:   6    -0.556506175122E+03    0.13414E-03   -0.24953E-04  6040   0.547E-02    0.109E-01
DAV:   7    -0.556506238646E+03   -0.63524E-04   -0.18106E-04  6024   0.338E-02    0.396E-02
DAV:   8    -0.556506224199E+03    0.14447E-04   -0.14221E-05  3104   0.121E-02    0.263E-02
DAV:   9    -0.556506221189E+03    0.30108E-05   -0.39729E-06  3032   0.775E-03
   1 F= -.55650622E+03 E0= -.55650622E+03  d E =-.174488E-15
  in kB     176.76519   176.82237   176.32215     0.00000     0.00000     0.03280
  external pressure =      176.64 kB  Pullay stress =        0.00 kB

S17 at 18 GPa, as DFT relaxed it:
Cm; a 6.067, b 10.507, c 14.949, α 90.0, β 97.8, γ 90.0
Tb 4b 0.491 0.338 0.491
Tb 2a 0.896 0.000 0.689
Tb 4b 0.633 0.334 0.902
Tb 4b 0.595 0.166 0.286
Tb 4b 0.398 0.833 0.697
Tb 2a 0.093 0.000 0.286
Tb 2a 0.506 0.000 0.491
Tb 2a 0.635 0.000 0.901
H 4b 0.587 0.332 0.760
H 2a 0.814 0.000 0.443
H 2a 0.945 0.000 0.835
H 4b 0.555 0.321 0.630
H 4b 0.741 0.164 0.718
H 4b 0.731 0.124 0.567
H 4b 0.634 0.175 0.430
H 2a 0.762 0.000 0.286
H 4b 0.442 0.340 0.347
H 4b 0.794 0.167 0.886
H 4b 0.344 0.833 0.535
H 4b 0.446 0.833 0.838
H 2a 0.234 0.000 0.718
H 2a 0.103 0.000 0.567
H 2a 0.159 0.000 0.430
H 4b 0.275 0.833 0.326
H 2a 0.296 0.000 0.885
H 2a 0.584 0.000 0.759
H 2a 0.517 0.000 0.630
H 2a 0.462 0.000 0.347
Cl 4b 0.507 0.165 0.018
Cl 4b 0.393 0.329 0.170
Cl 2a 0.004 0.000 0.018
Cl 2a 0.382 0.000 0.170
Tb has 10 to 13 H/Cl at 2.01–2.67 Å.

VASP's OSZICAR for S17 at 18 GPa, and the stress from its OUTCAR, to which the script adds a correction for the finite basis (the Pulay stress):
       N       E                     dE             d eps       ncg     rms          rms(c)
DAV:   1    -0.555986930567E+03   -0.55599E+03   -0.63787E+00  5624   0.844E+00    0.462E+00
DAV:   2    -0.555974149030E+03    0.12782E-01   -0.30576E-01  6752   0.179E+00    0.271E+00
DAV:   3    -0.555959496364E+03    0.14653E-01   -0.71552E-02  6704   0.123E+00    0.821E-01
DAV:   4    -0.555964638066E+03   -0.51417E-02   -0.52562E-02  6160   0.592E-01    0.698E-01
DAV:   5    -0.555964333799E+03    0.30427E-03   -0.25888E-03  6520   0.124E-01    0.503E-01
DAV:   6    -0.555963741572E+03    0.59223E-03   -0.85698E-04  6824   0.117E-01    0.173E-01
DAV:   7    -0.555963744966E+03   -0.33937E-05   -0.95168E-04  6496   0.852E-02    0.941E-02
DAV:   8    -0.555963736413E+03    0.85533E-05   -0.15406E-04  5872   0.321E-02    0.718E-02
DAV:   9    -0.555963724171E+03    0.12241E-04   -0.26681E-05  4016   0.163E-02
   1 F= -.55596372E+03 E0= -.55596372E+03  d E =-.315209E-20
  in kB     176.35020   176.39693   177.46885     0.00000     0.00000    -0.03928
  external pressure =      176.74 kB  Pullay stress =        0.00 kB

TbH2Cl at 18 GPa, as DFT relaxed it:
Pmmn (origin choice 1); a 3.522, b 5.076, c 5.027, α 90.0, β 90.0, γ 90.0
Tb 2b 0.500 0.000 0.814
H 4e 0.500 0.716 0.111
Cl 2a 0.500 0.500 0.598
Tb has 10 H/Cl at 2.07–2.76 Å.

VASP's OSZICAR for TbH2Cl at 18 GPa, and the stress from its OUTCAR, to which the script adds a correction for the finite basis (the Pulay stress):
       N       E                     dE             d eps       ncg     rms          rms(c)
DAV:   1    -0.973466552274E+02   -0.97347E+02   -0.13831E+00  3456   0.750E+00    0.204E+00
DAV:   2    -0.973511604435E+02   -0.45052E-02   -0.46736E-02  2896   0.106E+00    0.134E+00
DAV:   3    -0.973509413896E+02    0.21905E-03   -0.76616E-03  3376   0.481E-01    0.120E-01
DAV:   4    -0.973509549245E+02   -0.13535E-04   -0.56260E-04  2624   0.146E-01    0.687E-02
DAV:   5    -0.973509454843E+02    0.94402E-05   -0.73897E-05  3408   0.449E-02    0.246E-02
DAV:   6    -0.973509457211E+02   -0.23679E-06   -0.11283E-05  2896   0.176E-02
   1 F= -.97350946E+02 E0= -.97350946E+02  d E =-.123181E-15
  in kB     177.59289   177.58214   178.17099     0.00000     0.00000     0.00000
  external pressure =      177.78 kB  Pullay stress =        0.00 kB

TbH3 at 18 GPa, as DFT relaxed it:
Fm-3m; a 4.939, b 4.939, c 4.939, α 90.0, β 90.0, γ 90.0
Tb 4a 0.000 0.000 0.000
H 4b 0.500 0.000 0.000
H 8c 0.250 0.250 0.750
Tb has 14 H at 2.14–2.47 Å.

VASP's OSZICAR for TbH3 at 18 GPa, and the stress from its OUTCAR, to which the script adds a correction for the finite basis (the Pulay stress):
       N       E                     dE             d eps       ncg     rms          rms(c)
DAV:   1    -0.436923547814E+02   -0.43692E+02   -0.46530E-01  4912   0.239E+00    0.101E+00
DAV:   2    -0.436937475620E+02   -0.13928E-02   -0.86600E-03  6176   0.414E-01    0.637E-01
DAV:   3    -0.436936469658E+02    0.10060E-03   -0.23751E-03  5104   0.155E-01    0.517E-02
DAV:   4    -0.436936213878E+02    0.25578E-04   -0.54975E-05  6080   0.201E-02    0.389E-02
DAV:   5    -0.436936450251E+02   -0.23637E-04   -0.20392E-05  5696   0.129E-02    0.197E-02
DAV:   6    -0.436936399374E+02    0.50877E-05   -0.73559E-07  3744   0.349E-03    0.584E-03
DAV:   7    -0.436936411973E+02   -0.12600E-05   -0.42306E-07  2704   0.208E-03    0.704E-04
DAV:   8    -0.436936410552E+02    0.14211E-06   -0.12592E-08  2608   0.536E-04
   1 F= -.43693641E+02 E0= -.43693085E+02  d E =-.111236E-02
  in kB     175.69101   175.69101   175.69101     0.00000    -0.00000    -0.00000
  external pressure =      175.69 kB  Pullay stress =        0.00 kB
